# Charges and bonding: KLuBr4, polymorph S6

Calculated with VASP (r²SCAN+rVV10, r²SCAN and HSE06).

The nominal charges in KLuBr4 are K +1, Lu +3 and Br -1.

Charges and bonding of KLuBr4 in polymorph S6
Structure: S6 (P21/c), 24 atoms
Method: Bader basins of the density in r²SCAN with rVV10, by critic2

Bader charges (e) and basin volumes (Å³), as each element's mean (± is the change with lighter settings and to HSE06, and at least 0.01)
K: +0.85 ± 0.01, nominal charge +1, volume 21.6
Lu: +2.03 ± 0.02, nominal charge +3, volume 14.2
Br: -0.72 ± 0.01, nominal charge -1, volume 41.8, sites from -0.73 to -0.71
Nominal charges are assumed with the formula, for every polymorph alike, and need not be this structure's oxidation states

Hirshfeld charges (e), as each element's mean
K +0.19, Lu +0.46, Br -0.16

Least density on the line between neighbours (e/Å³), as a mean, with their mean distance and the ELF there
Lu–Br: 0.31 at 2.75 Å, ELF 0.18
K–Br: 0.07 at 3.32 Å, ELF 0.03
K–Lu: 0.03 at 4.22 Å, ELF 0.02
K–K: 0.02 at 4.56 Å, ELF 0.01

Range of the smooth density's electrostatic energy at the nuclei, among each element's sites (eV; not core levels: no exchange, correlation or one-centre terms)
K 0.00, Lu 0.00, Br 0.82

Wall time and hardware
Rough PBE steps, only to start the orbitals (for the charges), in VASP at 600 eV, 24 atoms of S6 (P21/c), 14 k-points, 150 bands: 40 s on 60 CPU cores (AMD EPYC)
r²SCAN+rVV10, self-consistent (for the charges), in VASP at 600 eV, 24 atoms of S6 (P21/c), 14 k-points, 150 bands: 66 s on 60 CPU cores (AMD EPYC)
r²SCAN+rVV10, ELF of converged orbitals (for the charges), in VASP at 600 eV, 24 atoms of S6 (P21/c), 14 k-points, 150 bands: 4 s on 60 CPU cores (AMD EPYC)
Rough PBE steps, only to start the orbitals (for the charges' error bars), in VASP at 500 eV, 24 atoms of S6 (P21/c), 2 k-points, 150 bands: 14 s on 60 CPU cores (AMD EPYC)
r²SCAN, self-consistent (for the charges' error bars), in VASP at 500 eV, 24 atoms of S6 (P21/c), 2 k-points, 150 bands: 19 s on 60 CPU cores (AMD EPYC)
HSE06, self-consistent from converged r²SCAN orbitals (for the charges' error bars), in VASP at 500 eV, 24 atoms of S6 (P21/c), 2 k-points, 150 bands: 69 s on 60 CPU cores (AMD EPYC)
Bader basins in critic2, 24 atoms of S6 (P21/c), grid 120×160×240: 4.7 s with 16 CPU threads (AMD EPYC)
Hirshfeld charges in critic2, 24 atoms of S6 (P21/c), grid 120×160×240: 13.5 s with 16 CPU threads (AMD EPYC)
